# Charges and bonding: La2Cr5O18, polymorph S5

Calculated with VASP (r²SCAN+rVV10, r²SCAN and HSE06).

The nominal charges in La2Cr5O18 are La +3, Cr +6 and O -2.

Charges and bonding of La2Cr5O18 in polymorph S5
Structure: S5 (P1), 50 atoms
Method: Bader basins of the density in r²SCAN with rVV10, by critic2

Bader charges (e) and basin volumes (Å³), as each element's mean (± is the change with lighter settings and to HSE06, and at least 0.01)
La: +2.32 ± 0.04, nominal charge +3, volume 17.9, sites from +2.31 to +2.34
Cr: +2.16 ± 0.05, nominal charge +6, volume 7.5, sites from +2.12 to +2.18
O: -0.86 ± 0.02, nominal charge -2, volume 16.9, sites from -1.03 to -0.69
Nominal charges are assumed with the formula, for every polymorph alike, and need not be this structure's oxidation states

Hirshfeld charges (e), as each element's mean
La +0.56, Cr +0.77, O -0.27

Least density on the line between neighbours (e/Å³), as a mean, with their mean distance and the ELF there
Cr–O: 1.61 at 1.64 Å, ELF 0.35
La–O: 0.31 at 2.52 Å, ELF 0.12

Range of the smooth density's electrostatic energy at the nuclei, among each element's sites (eV; not core levels: no exchange, correlation or one-centre terms)
La 0.18, Cr 0.64, O 0.94

Wall time and hardware
Rough PBE steps, only to start the orbitals (for the charges), in VASP at 600 eV, 50 atoms of S5 (P1), 8 k-points, 248 bands: 1561 s on 16 CPU cores (AMD EPYC)
r²SCAN+rVV10, self-consistent (for the charges), in VASP at 600 eV, 50 atoms of S5 (P1), 8 k-points, 248 bands: 1153 s on 16 CPU cores (AMD EPYC)
r²SCAN+rVV10, ELF of converged orbitals (for the charges), in VASP at 600 eV, 50 atoms of S5 (P1), 8 k-points, 248 bands: 20 s on 16 CPU cores (AMD EPYC)
Rough PBE steps, only to start the orbitals (for the charges' error bars; the 2 starts that it took to settle the electrons), in VASP at 500 eV, 50 atoms of S5 (P1), 8 k-points, 245 bands: 1545 s on 16 CPU cores (AMD EPYC)
r²SCAN, self-consistent (for the charges' error bars; the 2 passes that it took to settle the electrons), in VASP at 500 eV, 50 atoms of S5 (P1), 8 k-points, 245 bands: 5611 s on 16 CPU cores (AMD EPYC)
HSE06, self-consistent from converged r²SCAN orbitals (for the charges' error bars), in VASP at 500 eV, 50 atoms of S5 (P1), 8 k-points, 248 bands: 10534 s on 16 CPU cores (AMD EPYC)
Bader basins in critic2, 50 atoms of S5 (P1), grid 128×144×160: 18.4 s with 16 CPU threads (AMD EPYC)
Hirshfeld charges in critic2, 50 atoms of S5 (P1), grid 128×144×160: 29.8 s with 16 CPU threads (AMD EPYC)
